# Optical properties: Os5Pd3, polymorph S5

Os5Pd3 is treated as an alloy, with no charges.

Optical properties of Os5Pd3 in polymorph S5
Structure: S5 (R3m), 16 atoms
Method: independent electrons in r²SCAN+rVV10, with an assumed damping of 0.1 eV
Left out: excitons, local fields (not in the ±; a field response has them), transitions that need a phonon, spin–orbit coupling in the spectrum, bands over 24 eV up, off-diagonal parts between bands
Not reliable: VASP's plasma energy along an axis with only two k-points, where symmetry can cancel the velocity, and so the anisotropy and the infrared along it
Not in the ±: the smearing and the few k-points, which can lower or raise VASP's plasma energy, in other structures often by over 10%
Not converged with the k-mesh: the plasma energy, and so the infrared


VASP, squared plasma energy along x, y, z (eV²; no gap; filling smeared by 0.2 eV; no spin)
8×8×2: 30.775, 30.775, 9.084
9×9×2: 36.192, 36.192, 7.886
10×10×2: 57.313, 57.313, 7.355
mean: 41.427, 41.427, 8.108
no free electrons' plasma edge (ε₁ is already positive at 0.1 eV) along: z

First and highest prominent peaks of the mean ε₂ between bands from 0.3 to 10 eV
2.90 eV: 30.48
These are local peaks, and ε₂ between bands is larger at lower energies: 52.7 at 1 eV

Highest prominent peak of the loss function below 22 eV
15.6 eV: 0.44

Colour of reflected daylight (CIELAB)
L* 80, a* 3, b* -2

Values (of the mean spectrum of three close k-meshes; ± is their scatter, and at least the last digit; the count along a₃ wasn't varied)
Plasma energy of the free electrons, as a root mean square (eV): 5.51 ± 0.80
Least principal plasma energy (eV): 2.85 ± 0.15
Greatest principal plasma energy (eV): 6.44 ± 1.06
Plasma edge along x, where ε₁ first rises through zero (eV): 1.76 ± 0.23
Plasma edge along y, where ε₁ first rises through zero (eV): 1.76 ± 0.23
Reflectance at 193 nm (%): 62.4 ± 2.2
Reflectance at 450 nm (%): 58.3 ± 1.7
Reflectance at 589 nm (%): 56.3 ± 0.9
Reflectance at 1550 nm (%): 85.8 ± 3.0



Wall time and hardware
Rough PBE steps, only to start the orbitals (for the spectrum; the 2 starts that it took to settle the electrons), in VASP at 600 eV, 16 atoms of S5 (R3m), 57 k-points, 149 bands: 1822 s on 16 CPU cores (AMD EPYC)
r²SCAN+rVV10, self-consistent (for the spectrum; the 2 passes that it took to settle the electrons), in VASP at 600 eV, 16 atoms of S5 (R3m), 57 k-points, 149 bands: 3276 s on 16 CPU cores (AMD EPYC)
r²SCAN+rVV10, dielectric function at the held density (for the spectrum), in VASP at 600 eV, 16 atoms of S5 (R3m), 37 k-points, 216 bands: 190 s on 16 CPU cores (AMD EPYC)
r²SCAN+rVV10, dielectric function at the held density (for the spectrum), in VASP at 600 eV, 16 atoms of S5 (R3m), 50 k-points, 216 bands: 272 s on 16 CPU cores (AMD EPYC)
r²SCAN+rVV10, dielectric function at the held density (for the spectrum), in VASP at 600 eV, 16 atoms of S5 (R3m), 56 k-points, 224 bands: 275 s on 16 CPU cores (AMD EPYC)

Further known sources of error: the limited number of empty bands.
